# A pull to the peak of the stress for F1-1: NaCuAgAuO2

Its self-consistent runs, the preliminary ones and those for corrections included. Energies and band edges depend on the cutoff and k-points, and different programs and functionals share no zero
| Program | Functional | Cutoff (eV) | Cell | Å³/atom | k-points | Energy (eV) | Pressure (GPa) | Largest force (eV/Å) |
| --- | --- | --- | --- | --- | --- | --- | --- | --- |
| Our DFT code | r2scan+rvv10 (spin) | 500 | Na4Ag4Cu4Au4O8 | 13.178 | 12 | −120067.71213 | −0.014 | 0.1457 |
| Our DFT code | r2scan+rvv10 (spin) | 500 | Na4Ag4Cu4Au4O8 | 13.211 | 40 | −120067.70002 | 0.010 | 0.0071 |
| Our DFT code | r2scan+rvv10 (spin) | 500 | Na4Ag4Cu4Au4O8 | 13.211 | 83 | −120067.70832 | 0.021 | 0.0141 |
| Our DFT code | r2scan+rvv10 (spin) | 500 | Na4Ag4Cu4Au4O8 | 13.269 | 68 | −120067.69167 | 0.125 | 0.0012 |
| Our DFT code | r2scan+rvv10 (spin) | 500 | Na4Ag4Cu4Au4O8 | 13.424 | 68 | −120067.67559 | −0.989 | 0.0006 |
| Our DFT code | r2scan+rvv10 (spin) | 500 | Na4Ag4Cu4Au4O8 | 13.376 | 68 | −120067.67872 | −0.905 | 0.0010 |
| Our DFT code | r2scan+rvv10 (spin) | 500 | Na4Ag4Cu4Au4O8 | 13.268 | 68 | −120067.68809 | 0.176 | 0.0008 |
| Our DFT code | r2scan+rvv10 (spin) | 500 | Na4Ag4Cu4Au4O8 | 13.292 | 68 | −120067.69294 | −0.106 | 0.0004 |
| Our DFT code | r2scan+rvv10 (spin) | 500 | Na4Ag4Cu4Au4O8 | 13.291 | 68 | −120067.69295 | −0.098 | 0.0006 |
| Our DFT code | r2scan+rvv10 (spin) | 500 | Na4Ag4Cu4Au4O8 | 13.524 | 68 | −120067.65611 | −0.064 | 0.0020 |
| Our DFT code | r2scan+rvv10 (spin) | 500 | Na4Ag4Cu4Au4O8 | 13.557 | 68 | −120067.65743 | −0.282 | 0.0010 |
| Our DFT code | r2scan+rvv10 (spin) | 500 | Na4Ag4Cu4Au4O8 | 13.554 | 68 | −120067.65744 | −0.257 | 0.0008 |
| Our DFT code | r2scan+rvv10 (spin) | 500 | Na4Ag4Cu4Au4O8 | 13.370 | 68 | −120067.68436 | −0.134 | 0.0012 |
| Our DFT code | r2scan+rvv10 (spin) | 500 | Na4Ag4Cu4Au4O8 | 13.378 | 68 | −120067.68447 | −0.189 | 0.0005 |
| Our DFT code | r2scan+rvv10 (spin) | 500 | Na4Ag4Cu4Au4O8 | 13.378 | 68 | −120067.68447 | −0.182 | 0.0007 |
| Our DFT code | r2scan+rvv10 (spin) | 500 | Na4Ag4Cu4Au4O8 | 13.464 | 68 | −120067.67202 | −0.212 | 0.0011 |
| Our DFT code | r2scan+rvv10 (spin) | 500 | Na4Ag4Cu4Au4O8 | 13.466 | 68 | −120067.67202 | −0.235 | 0.0013 |
| Our DFT code | r2scan+rvv10 (spin) | 500 | Na4Ag4Cu4Au4O8 | 13.554 | 68 | −120067.65744 | −0.254 | 0.0022 |
| Our DFT code | r2scan+rvv10 (spin) | 500 | Na4Ag4Cu4Au4O8 | 13.640 | 68 | −120067.64154 | −0.272 | 0.0017 |
| Our DFT code | r2scan+rvv10 (spin) | 500 | Na4Ag4Cu4Au4O8 | 13.641 | 68 | −120067.64154 | −0.281 | 0.0007 |
| Our DFT code | r2scan+rvv10 (spin) | 500 | Na4Ag4Cu4Au4O8 | 13.727 | 68 | −120067.62435 | −0.311 | 0.0015 |
| Our DFT code | r2scan+rvv10 (spin) | 500 | Na4Ag4Cu4Au4O8 | 13.727 | 68 | −120067.62436 | −0.306 | 0.0020 |
| Our DFT code | r2scan+rvv10 (spin) | 500 | Na4Ag4Cu4Au4O8 | 13.812 | 68 | −120067.60811 | −0.321 | 0.0005 |
| Our DFT code | r2scan+rvv10 (spin) | 500 | Na4Ag4Cu4Au4O8 | 13.811 | 68 | −120067.60811 | −0.313 | 0.0014 |
| Our DFT code | r2scan+rvv10 (spin) | 500 | Na4Ag4Cu4Au4O8 | 13.894 | 68 | −120067.58885 | −0.364 | 0.0004 |
| Our DFT code | r2scan+rvv10 (spin) | 500 | Na4Ag4Cu4Au4O8 | 13.976 | 68 | −120067.56660 | −0.432 | 0.0020 |
| Our DFT code | r2scan+rvv10 (spin) | 500 | Na4Ag4Cu4Au4O8 | 13.974 | 68 | −120067.56661 | −0.414 | 0.0005 |
| Our DFT code | r2scan+rvv10 (spin) | 500 | Na4Ag4Cu4Au4O8 | 14.054 | 68 | −120067.54067 | −0.486 | 0.0016 |
| Our DFT code | r2scan+rvv10 (spin) | 500 | Na4Ag4Cu4Au4O8 | 14.133 | 68 | −120067.51080 | −0.574 | 0.0015 |
| Our DFT code | r2scan+rvv10 (spin) | 500 | Na4Ag4Cu4Au4O8 | 14.130 | 68 | −120067.51084 | −0.558 | 0.0018 |
| Our DFT code | r2scan+rvv10 (spin) | 500 | Na4Ag4Cu4Au4O8 | 14.204 | 68 | −120067.47751 | −0.655 | 0.0008 |
| Our DFT code | r2scan+rvv10 (spin) | 500 | Na4Ag4Cu4Au4O8 | 14.200 | 68 | −120067.47754 | −0.625 | 0.0013 |
| Our DFT code | r2scan+rvv10 (spin) | 500 | Na4Ag4Cu4Au4O8 | 14.470 | 68 | −120067.29497 | −0.855 | 0.0012 |
| Our DFT code | r2scan+rvv10 (spin) | 500 | Na4Ag4Cu4Au4O8 | 14.504 | 68 | −120067.29663 | −1.019 | 0.0015 |
| Our DFT code | r2scan+rvv10 (spin) | 500 | Na4Ag4Cu4Au4O8 | 14.500 | 68 | −120067.29666 | −1.003 | 0.0007 |
| Our DFT code | r2scan+rvv10 (spin) | 500 | Na4Ag4Cu4Au4O8 | 14.788 | 68 | −120067.02269 | −1.329 | 0.0050 |
| Our DFT code | r2scan+rvv10 (spin) | 500 | Na4Ag4Cu4Au4O8 | 14.810 | 68 | −120067.02315 | −1.455 | 0.0076 |
| Our DFT code | r2scan+rvv10 (spin) | 500 | Na4Ag4Cu4Au4O8 | 15.107 | 68 | −120066.64935 | −1.701 | 0.0058 |
| Our DFT code | r2scan+rvv10 (spin) | 500 | Na4Ag4Cu4Au4O8 | 15.141 | 68 | −120066.65032 | −1.899 | 0.0074 |
| Our DFT code | r2scan+rvv10 (spin) | 500 | Na4Ag4Cu4Au4O8 | 15.462 | 68 | −120066.19864 | −1.474 | 0.0034 |
| Our DFT code | r2scan+rvv10 (spin) | 500 | Na4Ag4Cu4Au4O8 | 15.576 | 68 | −120066.21531 | −1.173 | 0.0028 |
| Our DFT code | r2scan+rvv10 (spin) | 500 | Na4Ag4Cu4Au4O8 | 15.938 | 68 | −120066.26969 | −0.445 | 0.0046 |
| Our DFT code | r2scan+rvv10 (spin) | 500 | Na4Ag4Cu4Au4O8 | 16.555 | 68 | −120066.27183 | −1.055 | 0.0064 |
| Our DFT code | r2scan+rvv10 (spin) | 500 | Na4Ag4Cu4Au4O8 | 16.205 | 68 | −120066.28949 | −0.531 | 0.0095 |
| Our DFT code | r2scan+rvv10 (spin) | 500 | Na4Ag4Cu4Au4O8 | 16.245 | 68 | −120066.29023 | −0.631 | 0.0068 |
| Our DFT code | r2scan+rvv10 (spin) | 500 | Na4Ag4Cu4Au4O8 | 16.252 | 68 | −120066.29048 | −0.638 | 0.0057 |
| Our DFT code | r2scan+rvv10 (spin) | 500 | Na4Ag4Cu4Au4O8 | 16.257 | 68 | −120066.29061 | −0.629 | 0.0078 |
| Our DFT code | r2scan+rvv10 (spin) | 500 | Na4Ag4Cu4Au4O8 | 14.976 | 68 | −120066.84858 | −1.700 | 0.0038 |
| Our DFT code | r2scan+rvv10 (spin) | 500 | Na4Ag4Cu4Au4O8 | 15.303 | 68 | −120066.43103 | −1.912 | 0.0045 |
| Our DFT code | r2scan+rvv10 (spin) | 500 | Na4Ag4Cu4Au4O8 | 15.334 | 68 | −120066.43200 | −2.031 | 0.0040 |
| Our DFT code | r2scan+rvv10 (spin) | 500 | Na4Ag4Cu4Au4O8 | 15.343 | 68 | −120066.43205 | −2.095 | 0.0106 |
| Our DFT code | r2scan+rvv10 (spin) | 500 | Na4Ag4Cu4Au4O8 | 15.242 | 68 | −120066.54333 | −1.998 | 0.0069 |
| Our DFT code | r2scan+rvv10 (spin) | 500 | Na4Ag4Cu4Au4O8 | 15.443 | 68 | −120066.31899 | −1.941 | 0.0070 |
| Our DFT code | r2scan+rvv10 (spin) | 500 | Na4Ag4Cu4Au4O8 | 15.462 | 68 | −120066.31947 | −2.032 | 0.0092 |
| Our DFT code | r2scan+rvv10 (spin) | 500 | Na4Ag4Cu4Au4O8 | 15.469 | 68 | −120066.31981 | −1.954 | 0.0063 |
| Our DFT code | r2scan+rvv10 (spin) | 500 | Na4Ag4Cu4Au4O8 | 15.517 | 68 | −120066.32036 | −1.908 | 0.0061 |
| Our DFT code | r2scan+rvv10 (spin) | 500 | Na4Ag4Cu4Au4O8 | 15.548 | 68 | −120066.32055 | −1.891 | 0.0045 |
